# Searches of neighbouring compositions: YbTi6CoSbAuF36

DFT here is VASP in r²SCAN+rVV10. “The potential” is a learned interatomic potential.

TiF4, as DFT relaxed it:
P212121; a 5.043, b 5.329, c 9.011, α 90.0, β 90.0, γ 90.0
Ti 4a 0.174 0.895 0.371
F 4a 0.963 0.082 0.235
F 4a 0.452 0.891 0.257
F 4a 0.255 0.842 0.977
F 4a 0.160 0.325 0.011
Ti has 6 F at 1.74–2.04 Å.

The relaxation of TiF4 on the coarser k-mesh, printed by the script:
step   energy/eV  volume/Å³  force/(eV/Å)  pressure/GPa  cycles
   1  -177.82412    244.544        0.3306         1.303      10
   2  -177.82135    239.685        0.3445         2.188      11
   3  -177.84663    242.226        0.0372         0.032      11
   4  -177.84726    241.984        0.0247         0.053      11
   5  -177.84829    242.183        0.0124         0.038      11

VASP's OSZICAR for TiF4, on the final 5×5×3 k-mesh:
       N       E                     dE             d eps       ncg     rms          rms(c)
DAV:   1    -0.180391899612E+03   -0.18039E+03   -0.38478E+00  7272   0.495E+01    0.929E+00
DAV:   2    -0.177983751596E+03    0.24081E+01   -0.42868E+00  7192   0.410E+01    0.353E+00
DAV:   3    -0.177866227445E+03    0.11752E+00   -0.48371E-01  7552   0.117E+01    0.107E+00
DAV:   4    -0.177862085965E+03    0.41415E-02   -0.26255E-01  7144   0.493E+00    0.708E-01
DAV:   5    -0.177851404568E+03    0.10681E-01   -0.62473E-02  7056   0.311E+00    0.261E-01
DAV:   6    -0.177851812880E+03   -0.40831E-03   -0.46370E-03  7616   0.685E-01    0.219E-01
DAV:   7    -0.177850886642E+03    0.92624E-03   -0.30237E-03  6296   0.503E-01    0.209E-02
DAV:   8    -0.177850914303E+03   -0.27662E-04   -0.52182E-04  7496   0.183E-01    0.265E-02
DAV:   9    -0.177850912301E+03    0.20025E-05   -0.17368E-05  3456   0.474E-02
   1 F= -.17785091E+03 E0= -.17785091E+03  d E =-.532434E-35

YbTiF7, as DFT relaxed it:
P21/c; a 8.627, b 5.359, c 11.596, α 90.0, β 117.9, γ 90.0
Yb 4e 0.187 0.740 0.265
Ti 4e 0.726 0.743 0.456
F 4e 0.964 0.900 0.271
F 4e 0.482 0.729 0.361
F 4e 0.269 0.523 0.138
F 4e 0.742 0.548 0.327
F 4e 0.719 0.449 0.542
F 4e 0.289 0.446 0.920
F 4e 0.031 0.236 0.948
Yb has 8 F at 2.13–2.31 Å; Ti has 6 F at 1.86–1.88 Å.

The relaxation of YbTiF7 on the coarser k-mesh, printed by the script:
step   energy/eV  volume/Å³  force/(eV/Å)  pressure/GPa  cycles
   1  -418.50466    474.225        0.2375          0.18      84
   2  -418.48755    464.798        0.2456         1.931       5
   3  -418.50757    474.225        0.2483         0.964       5
   4  -418.48738    464.798        0.2453         1.964       5
   5  -418.53985    473.362        0.0318        -0.619      42
   6  -418.53382    470.076        0.0622         0.463      26
   7  -418.54009    471.849        0.0085         0.886      28
   8  -418.53713    473.734         0.027         0.098      85

VASP's OSZICAR for YbTiF7, on the final 5×3×3 k-mesh:
       N       E                     dE             d eps       ncg     rms          rms(c)
DAV:   1    -0.418537855696E+03   -0.41854E+03   -0.17339E-04 19090   0.741E-02    0.773E-02
DAV:   2    -0.418537856510E+03   -0.81421E-06   -0.17455E-05 12350   0.317E-02    0.762E-02
DAV:   3    -0.418537856623E+03   -0.11294E-06   -0.42722E-06 10150   0.211E-02    0.642E-02
DAV:   4    -0.418537854883E+03    0.17400E-05   -0.17735E-06  9210   0.428E-02    0.212E-02
DAV:   5    -0.418537855158E+03   -0.27435E-06   -0.29192E-06  8480   0.162E-02
   1 F= -.41853786E+03 E0= -.41853786E+03  d E =-.302893E-22  mag=     4.0000

F, as DFT relaxed it:
C2/c; a 4.897, b 3.248, c 6.454, α 90.0, β 90.3, γ 90.0
F 8f 0.250 0.153 0.403
.

The relaxation of F on the coarser k-mesh, printed by the script:
step  energy/eV  volume/Å³  force/(eV/Å)  pressure/GPa  cycles
   1  -11.46921     64.891        0.2517         -0.49       9
   2  -11.47731     63.601        0.2609        -0.461      11
   3  -11.50383     59.038        0.2627        -0.284       9
   4  -11.52459     53.914        0.2438         0.162       8
   5  -11.52902     50.344        0.1375         0.698       9
   6  -11.53162     51.706        0.0215        -0.104      10
   7    -11.532     51.664        0.0271         -0.13      10
   8  -11.53315      51.13         0.053        -0.134       9
   9  -11.53276     50.848        0.0136         0.065       9
  10  -11.53375     51.375        0.0321          0.07       9
  11  -11.53367     51.364         0.029        -0.116      10
  12  -11.53381     51.331        0.0025        -0.001      10

VASP's OSZICAR for F, on the final 12×12×5 k-mesh:
       N       E                     dE             d eps       ncg     rms          rms(c)
DAV:   1    -0.115342276507E+02   -0.11534E+02   -0.59363E-01 11192   0.128E+01    0.487E-01
DAV:   2    -0.115349941301E+02   -0.76648E-03   -0.16588E-02 15028   0.133E+00    0.302E-01
DAV:   3    -0.115353210069E+02   -0.32688E-03   -0.26008E-03 15972   0.687E-01    0.821E-02
DAV:   4    -0.115352641374E+02    0.56870E-04   -0.61867E-05 18148   0.125E-01    0.510E-02
DAV:   5    -0.115352414338E+02    0.22704E-04   -0.94363E-05 17316   0.166E-01    0.502E-03
DAV:   6    -0.115352425618E+02   -0.11280E-05   -0.10299E-06  9624   0.115E-02
   1 F= -.11535243E+02 E0= -.11535243E+02  d E =-.145215E-12

TiF3, as DFT relaxed it:
P-1; a 5.006, b 5.015, c 5.444, α 63.7, β 63.8, γ 61.5
Ti 1a 0.000 0.000 0.000
Ti 1h 0.500 0.500 0.500
F 2i 0.129 0.751 0.751
F 2i 0.253 0.627 0.252
F 2i 0.626 0.878 0.250
Ti has 6 F at 1.93–2.00 Å.

The relaxation of TiF3 on the coarser k-mesh, printed by the script:
step  energy/eV  volume/Å³  force/(eV/Å)  pressure/GPa  cycles
   1  -75.98492    118.945        0.0445         0.116      25
   2  -75.99208     116.58        0.0797          1.04      15
   3  -76.01567    113.167        0.1283         0.593      14
   4  -76.01994    109.828        0.2313        -1.371      22
   5  -76.02849    111.874        0.1035        -0.279      14
   6  -76.02532    108.471        0.2052        -2.602      22
   7  -76.03827    110.552        0.0826        -0.931      20
   8  -76.04053    108.085         0.143        -2.305      18
   9   -76.0493    108.355        0.0771        -1.658      16
  10   -76.0544    106.807        0.0963        -1.724      20
  11  -76.05666     105.76        0.1387        -1.166      16
  12   -76.0638     105.42         0.039        -0.455      19
  13  -76.06569    104.589        0.0318        -0.227      18
  14  -76.06684     103.64        0.0263         -0.05      19
  15  -76.06715    103.325        0.0213         0.042      21
  16  -76.06707    102.288        0.0394         0.288      22
  17   -76.0677    102.951        0.0141         0.151      22
  18  -76.06772    102.704        0.0403         0.205      24
  19  -76.06813    102.806         0.019         0.164      20
  20  -76.06819      103.1        0.0338         0.118      21
  21  -76.06842    102.959        0.0178         0.056      19

VASP's OSZICAR for TiF3, on the final 8×8×7 k-mesh:
       N       E                     dE             d eps       ncg     rms          rms(c)
DAV:   1     0.155544690029E+04    0.15554E+04   -0.33423E+04 45312   0.184E+03
DAV:   2     0.173867685287E+03   -0.13816E+04   -0.12961E+04 61326   0.110E+03
DAV:   3    -0.976939325722E+02   -0.27156E+03   -0.26098E+03 79762   0.482E+02
DAV:   4    -0.116554221851E+03   -0.18860E+02   -0.18502E+02 79264   0.153E+02
DAV:   5    -0.117576050726E+03   -0.10218E+01   -0.98683E+00 78608   0.348E+01
DAV:   6    -0.117682762561E+03   -0.10671E+00   -0.10232E+00 78586   0.903E+00    0.196E+01
DAV:   7    -0.786588476780E+02    0.39024E+02   -0.19455E+01 65688   0.544E+01    0.115E+01
DAV:   8    -0.754886024265E+02    0.31702E+01   -0.19926E+01 77944   0.521E+01    0.580E+00
DAV:   9    -0.757688210165E+02   -0.28022E+00   -0.15210E+00 74826   0.127E+01    0.524E+00
DAV:  10    -0.757764379765E+02   -0.76170E-02   -0.21375E-01 79424   0.402E+00    0.472E+00
DAV:  11    -0.759603689326E+02   -0.18393E+00   -0.13180E+00 73656   0.110E+01    0.323E+00
DAV:  12    -0.760024171430E+02   -0.42048E-01   -0.25890E-01 81208   0.718E+00    0.297E+00
DAV:  13    -0.759025098945E+02    0.99907E-01   -0.73277E-01 77584   0.985E+00    0.219E+00
DAV:  14    -0.760395273929E+02   -0.13702E+00   -0.17126E-01 74832   0.553E+00    0.767E-01
DAV:  15    -0.760488403774E+02   -0.93130E-02   -0.47091E-02 77320   0.188E+00    0.683E-01
DAV:  16    -0.760519953260E+02   -0.31549E-02   -0.80559E-03 79792   0.627E-01    0.635E-01
DAV:  17    -0.760500100782E+02    0.19852E-02   -0.90871E-03 74544   0.499E-01    0.570E-01
DAV:  18    -0.760452786916E+02    0.47314E-02   -0.28133E-02 78880   0.915E-01    0.541E-01
DAV:  19    -0.760374591896E+02    0.78195E-02   -0.14960E-01 77194   0.215E+00    0.393E-01
DAV:  20    -0.760357867087E+02    0.16725E-02   -0.44502E-02 80256   0.122E+00    0.437E-01
DAV:  21    -0.760450714761E+02   -0.92848E-02   -0.13412E-01 72148   0.179E+00    0.482E-01
DAV:  22    -0.760499107738E+02   -0.48393E-02   -0.73717E-02 76854   0.139E+00    0.506E-01
DAV:  23    -0.760357934434E+02    0.14117E-01   -0.24019E-01 73552   0.249E+00    0.449E-01
DAV:  24    -0.760351565730E+02    0.63687E-03   -0.30882E-02 82288   0.113E+00    0.564E-01
DAV:  25    -0.760470193444E+02   -0.11863E-01   -0.30323E-01 74178   0.280E+00    0.555E-01
DAV:  26    -0.760443966606E+02    0.26227E-02   -0.31740E-02 67838   0.112E+00    0.520E-01
DAV:  27    -0.760474341142E+02   -0.30375E-02   -0.48245E-01 73758   0.357E+00    0.738E-01
DAV:  28    -0.760391856755E+02    0.82484E-02   -0.33782E-01 78616   0.335E+00    0.113E+00
DAV:  29    -0.760583071145E+02   -0.19121E-01   -0.11723E-01 68642   0.242E+00    0.512E-01
DAV:  30    -0.760616171694E+02   -0.33101E-02   -0.21569E-02 77756   0.101E+00    0.499E-01
DAV:  31    -0.760604101353E+02    0.12070E-02   -0.47603E-02 69782   0.147E+00    0.321E-01
DAV:  32    -0.760343056525E+02    0.26104E-01   -0.86013E-01 74504   0.552E+00    0.102E+00
DAV:  33    -0.760635003549E+02   -0.29195E-01   -0.58532E-02 68914   0.209E+00    0.554E-01
DAV:  34    -0.760659572881E+02   -0.24569E-02   -0.75854E-02 74026   0.178E+00    0.116E-01
DAV:  35    -0.760679030319E+02   -0.19457E-02   -0.74024E-03 72196   0.672E-01    0.126E-01
DAV:  36    -0.760677589471E+02    0.14408E-03   -0.83477E-04 76410   0.277E-01    0.147E-01
DAV:  37    -0.760682713922E+02   -0.51245E-03   -0.64157E-03 77692   0.479E-01    0.127E-01
DAV:  38    -0.760687116141E+02   -0.44022E-03   -0.10900E-02 78656   0.619E-01    0.780E-02
DAV:  39    -0.760688636722E+02   -0.15206E-03   -0.42235E-04 71530   0.205E-01    0.586E-02
DAV:  40    -0.760689664639E+02   -0.10279E-03   -0.16948E-03 72610   0.240E-01    0.499E-02
DAV:  41    -0.760690215364E+02   -0.55072E-04   -0.12416E-03 76586   0.216E-01    0.370E-02
DAV:  42    -0.760690461538E+02   -0.24617E-04   -0.15501E-03 77000   0.238E-01    0.239E-02
DAV:  43    -0.760690730863E+02   -0.26933E-04   -0.73049E-05 73584   0.872E-02    0.211E-02
DAV:  44    -0.760690739937E+02   -0.90739E-06   -0.20182E-05 32892   0.350E-02
   1 F= -.76069074E+02 E0= -.76069061E+02  d E =-.252222E-04  mag=     2.0000

SbF5, as DFT relaxed it:
I4/m; a 6.252, b 6.252, c 4.055, α 90.0, β 90.0, γ 90.0
Sb 2a 0.000 0.000 0.000
F 8h 0.091 0.283 0.000
F 2b 0.000 0.000 0.500
Sb has 6 F at 1.86–2.03 Å.

The relaxation of SbF5 on the coarser k-mesh, printed by the script:
step  energy/eV  volume/Å³  force/(eV/Å)  pressure/GPa  cycles
   1  -53.82195     88.633        0.1009        -1.509      12
   2   -53.8356      86.87        0.0824        -1.272      10
   3  -53.86669     81.598        0.0035        -0.416      12
   4  -53.86737     77.493        0.0653         0.733      11
   5  -53.87057     79.522        0.0063        -0.043      13
   6  -53.87056     79.251        0.0097        -0.021      11

VASP's OSZICAR for SbF5, on the final 7×5×5 k-mesh:
       N       E                     dE             d eps       ncg     rms          rms(c)
DAV:   1    -0.538802781594E+02   -0.53880E+02   -0.11073E+00  9232   0.342E+01    0.154E+00
DAV:   2    -0.538713658408E+02    0.89123E-02   -0.97993E-02 11880   0.932E+00    0.925E-01
DAV:   3    -0.538705530728E+02    0.81277E-03   -0.16508E-02 12832   0.429E+00    0.577E-01
DAV:   4    -0.538708927997E+02   -0.33973E-03   -0.23633E-03 12840   0.744E-01    0.293E-01
DAV:   5    -0.538708999998E+02   -0.72001E-05   -0.11089E-04 12440   0.212E-01    0.626E-02
DAV:   6    -0.538708940431E+02    0.59567E-05   -0.21272E-05 12376   0.236E-01    0.969E-03
DAV:   7    -0.538708901412E+02    0.39019E-05   -0.34091E-06  6752   0.757E-02    0.270E-03
DAV:   8    -0.538708892725E+02    0.86873E-06   -0.62960E-07  5448   0.237E-02
   1 F= -.53870889E+02 E0= -.53870889E+02  d E =-.100504E-34

CoAuF5, as DFT relaxed it:
C2/c; a 7.175, b 7.456, c 7.498, α 90.0, β 110.1, γ 90.0
Co 4a 0.000 0.000 0.000
Au 4b 0.500 0.000 0.000
F 4e 0.500 0.435 0.250
F 8f 0.290 0.936 0.605
F 8f 0.553 0.748 0.449
Co has 6 F at 1.94–2.01 Å; Au has 4 F at 1.98–1.99 Å.

The relaxation of CoAuF5 on the coarser k-mesh, printed by the script:
step   energy/eV  volume/Å³  force/(eV/Å)  pressure/GPa  cycles
   1  -177.99773    194.825        0.2059         -0.46      37
   2  -178.02332    190.953        0.1886        -0.002      22
   3  -178.04418    187.313        0.1091        -0.461      24
   4  -178.04418    188.259        0.0932         0.476      20
   5  -178.05563    189.127        0.0431         0.089      21
   6  -178.05721     188.28        0.0093         -0.03      17

VASP's OSZICAR for CoAuF5, on the final 5×5×4 k-mesh:
       N       E                     dE             d eps       ncg     rms          rms(c)
DAV:   1     0.358320233829E+04    0.35832E+04   -0.77123E+04 20774   0.344E+03
DAV:   2     0.584679250061E+03   -0.29985E+04   -0.28175E+04 18100   0.144E+03
DAV:   3    -0.142169172899E+03   -0.72685E+03   -0.67665E+03 23556   0.762E+02
DAV:   4    -0.249567797451E+03   -0.10740E+03   -0.10196E+03 23718   0.347E+02
DAV:   5    -0.262044603730E+03   -0.12477E+02   -0.12080E+02 23712   0.118E+02
DAV:   6    -0.263828779529E+03   -0.17842E+01   -0.17398E+01 23760   0.539E+01    0.538E+01
DAV:   7    -0.184294841571E+03    0.79534E+02   -0.12438E+02 20760   0.214E+02    0.404E+01
DAV:   8    -0.178899985415E+03    0.53949E+01   -0.26818E+01 22936   0.142E+02    0.395E+01
DAV:   9    -0.177301347878E+03    0.15986E+01   -0.11060E+01 23760   0.607E+01    0.230E+01
DAV:  10    -0.177700338192E+03   -0.39899E+00   -0.23737E+00 23616   0.310E+01    0.191E+01
DAV:  11    -0.178515284136E+03   -0.81495E+00   -0.11640E+01 20568   0.805E+01    0.300E+01
DAV:  12    -0.178530682205E+03   -0.15398E-01   -0.10344E+00 23176   0.922E+00    0.279E+01
DAV:  13    -0.177923157992E+03    0.60752E+00   -0.16345E+00 19744   0.245E+01    0.168E+01
DAV:  14    -0.177907769926E+03    0.15388E-01   -0.20833E+00 23616   0.300E+01    0.140E+01
DAV:  15    -0.177946373263E+03   -0.38603E-01   -0.16524E-01 23480   0.562E+00    0.113E+01
DAV:  16    -0.177968040102E+03   -0.21667E-01   -0.71825E-02 22960   0.457E+00    0.722E+00
DAV:  17    -0.178004077350E+03   -0.36037E-01   -0.53166E-02 23496   0.422E+00    0.465E+00
DAV:  18    -0.178032360442E+03   -0.28283E-01   -0.50386E-02 23464   0.291E+00    0.372E+00
DAV:  19    -0.178057925214E+03   -0.25565E-01   -0.12844E-01 22408   0.733E+00    0.352E+00
DAV:  20    -0.178057193423E+03    0.73179E-03   -0.28406E-02 23744   0.365E+00    0.368E+00
DAV:  21    -0.178051709644E+03    0.54838E-02   -0.18048E-02 23528   0.326E+00    0.412E+00
DAV:  22    -0.178053085229E+03   -0.13756E-02   -0.34583E-03 23168   0.107E+00    0.336E+00
DAV:  23    -0.178057927698E+03   -0.48425E-02   -0.81452E-03 23088   0.145E+00    0.173E+00
DAV:  24    -0.178058765574E+03   -0.83788E-03   -0.13080E-03 23144   0.474E-01    0.114E+00
DAV:  25    -0.178059352696E+03   -0.58712E-03   -0.91736E-04 23384   0.522E-01    0.579E-01
DAV:  26    -0.178059763688E+03   -0.41099E-03   -0.10171E-03 23056   0.425E-01    0.279E-01
DAV:  27    -0.178059848568E+03   -0.84879E-04   -0.30432E-04 21544   0.305E-01    0.371E-01
DAV:  28    -0.178059884515E+03   -0.35948E-04   -0.15107E-04 12416   0.184E-01    0.287E-01
DAV:  29    -0.178059954589E+03   -0.70074E-04   -0.34371E-04 15568   0.328E-01    0.332E-01
DAV:  30    -0.178060015376E+03   -0.60787E-04   -0.57156E-04 17848   0.370E-01    0.194E-01
DAV:  31    -0.178060050890E+03   -0.35514E-04   -0.91681E-04 20992   0.390E-01    0.719E-02
DAV:  32    -0.178060064013E+03   -0.13123E-04   -0.22199E-04 13760   0.204E-01    0.404E-02
DAV:  33    -0.178060067248E+03   -0.32348E-05   -0.86111E-05  9952   0.126E-01    0.491E-02
DAV:  34    -0.178060069497E+03   -0.22488E-05   -0.23813E-05  8496   0.851E-02
   1 F= -.17806007E+03 E0= -.17806007E+03  d E =-.356111E-16  mag=     5.9993

AuF3, as DFT relaxed it:
P6122; a 4.983, b 4.983, c 16.605, α 90.0, β 90.0, γ 120.0
Au 6b 0.766 0.531 0.750
F 12c 0.778 0.457 0.162
F 6a 0.141 0.000 0.000
Au has 4 F at 1.90–2.01 Å.

The relaxation of AuF3 on the coarser k-mesh, printed by the script:
step   energy/eV  volume/Å³  force/(eV/Å)  pressure/GPa  cycles
   1  -374.31084    374.243        0.1617        -1.473       9
   2  -374.35379    366.797         0.162        -0.895      27
   3  -374.38723    357.555         0.033        -0.266      15
   4  -374.38253    350.825        0.0159         0.442      18
   5     -374.39    354.488        0.0097         0.192      13
   6  -374.39093    357.029        0.0046        -0.075      12

VASP's OSZICAR for AuF3, on the final 5×5×2 k-mesh:
       N       E                     dE             d eps       ncg     rms          rms(c)
DAV:   1    -0.374396480226E+03   -0.37440E+03   -0.48560E+00  4992   0.196E+01    0.104E+01
DAV:   2    -0.374388472469E+03    0.80078E-02   -0.26380E-01  5824   0.579E+00    0.553E+00
DAV:   3    -0.374394159048E+03   -0.56866E-02   -0.30605E-02  5816   0.157E+00    0.150E+00
DAV:   4    -0.374394714495E+03   -0.55545E-03   -0.24340E-03  5936   0.601E-01    0.184E-01
DAV:   5    -0.374394735242E+03   -0.20747E-04   -0.34755E-04  5944   0.214E-01    0.891E-02
DAV:   6    -0.374394764622E+03   -0.29380E-04   -0.13496E-04  4872   0.892E-02    0.534E-02
DAV:   7    -0.374394772216E+03   -0.75939E-05   -0.11303E-05  2256   0.646E-02    0.195E-02
DAV:   8    -0.374394774388E+03   -0.21717E-05   -0.61182E-06  1976   0.269E-02
   1 F= -.37439477E+03 E0= -.37439477E+03  d E =-.243532E-19

The lowest states of the two searches for TiF4, in the potential:
group    atoms  Å³/atom  meV/atom
P212121     20    12.23       0.0
P212121     20    12.23       0.0
P41212      20    12.27       0.2
P41212      20    12.27       0.2
P-421m      10    12.37       5.4
P-421m      10    12.38       5.4
P21212      10    12.35       5.4
P21/c       20    12.76       8.0
P21/c       20    12.77       8.0
Pbcn        20    12.58       9.3
Pbcn        20    12.59       9.3
I-42m       20    12.90       9.9

The lowest of them:
P212121; a 5.102, b 5.303, c 9.038, α 90.0, β 90.0, γ 90.0
Ti 4a 0.167 0.894 0.371
F 4a 0.958 0.078 0.235
F 4a 0.441 0.898 0.258
F 4a 0.271 0.839 0.975
F 4a 0.161 0.319 0.012
Ti has 6 F at 1.73–2.03 Å.

The lowest states of the two searches for YbTiF7, in the potential:
group  atoms  Å³/atom  meV/atom
P21/c     36    13.17       0.0
P21/c     36    13.17       0.0
P21       54    13.28       3.1
P21       54    13.28       3.1
P21       18    13.52       9.4
P21       18    13.52       9.4
P-1       54    13.18      11.7
P-1       54    13.19      14.5
P-1       18    13.30      16.2
P-1       18    13.30      16.2
P-1       18    13.34      16.9
P1        36    13.18      18.3

The lowest of them:
P21/c; a 8.622, b 5.369, c 11.582, α 90.0, β 117.8, γ 90.0
Yb 4e 0.187 0.740 0.265
Ti 4e 0.726 0.743 0.456
F 4e 0.967 0.905 0.272
F 4e 0.483 0.727 0.362
F 4e 0.271 0.519 0.138
F 4e 0.742 0.546 0.329
F 4e 0.720 0.452 0.544
F 4e 0.291 0.445 0.921
F 4e 0.033 0.238 0.948
Yb has 8 F at 2.13–2.33 Å; Ti has 6 F at 1.85–1.88 Å.

The lowest states of the two searches for CoSb2F12, in the potential:
group  atoms  Å³/atom  meV/atom
P-1       15    13.09       0.0
P-1       15    13.09       0.0
P-3       15    13.26       2.0
P-3       15    13.25       2.0
P-1       15    13.29       2.5
P-1       15    13.27       2.5
P21/c     30    13.32       2.6
P-1       15    13.39       2.9
P-1       45    13.43       4.0
P21/c     30    13.56       5.6
P1        30    13.13       5.7
P1        30    13.13       5.7

The lowest of them:
P-1; a 4.993, b 5.382, c 8.613, α 74.4, β 89.6, γ 62.8
Co 1a 0.000 0.000 0.000
Sb 2i 0.266 0.509 0.735
F 2i 0.453 0.741 0.712
F 2i 0.078 0.263 0.805
F 2i 0.029 0.264 0.441
F 2i 0.535 0.255 0.633
F 2i 0.986 0.273 0.128
F 2i 0.456 0.743 0.065
Co has 6 F at 2.03–2.05 Å; Sb has 6 F at 1.83–1.94 Å.

The lowest states of the two searches for CoAu2F8, in the potential:
group  atoms  Å³/atom  meV/atom
P21/c     22    13.72       0.0
P21/c     22    13.71       0.0
P21/c     22    13.55       0.2
P21/c     22    13.56       0.2
C2/c      22    13.49       9.4
P21/c     22    13.84       9.9
P21/c     22    13.84       9.9
Fdd2      22    13.75      14.0
Fdd2      22    13.75      14.0
Fdd2      22    13.93      16.1
Fdd2      22    13.93      16.1
P1        22    13.90      16.1

The lowest of them:
P21/c; a 5.491, b 5.427, c 10.787, α 90.0, β 110.1, γ 90.0
Co 2d 0.500 0.500 0.000
Au 4e 0.866 0.706 0.336
F 4e 0.564 0.606 0.191
F 4e 0.169 0.693 0.980
F 4e 0.666 0.798 0.954
F 4e 0.062 0.797 0.722
Co has 6 F at 2.00–2.05 Å; Au has 4 F at 1.89–1.95 Å.

Further known sources of error: the choice of spin order or orbital filling.
